# Thermoelectric transport: Ca2Hf3Se8S24, polymorph S6

The nominal charges in Ca2Hf3Se8S24 are Ca +2, Hf +4, Se +4 and S -2.

Seebeck coefficient from the bands alone at 300 K, by net doping, for S6 with a gap of 2.55 eV, in μV/K (VASP, r²SCAN without spin–orbit coupling; BoltzTraP2; ± is the largest change with a tenth of the k-points left out)
| State | Carriers | 10¹⁸ per cm³ | 10¹⁹ | 10²⁰ | 10¹⁹, with the rate following the density of states |
| --- | --- | --- | --- | --- | --- |
| S6 | holes (too heavy for band transport) | +657 | +458 ± 1 | +258 | +447 |
| S6 | electrons (too heavy for band transport) | −683 | −484 ± 1 | −285 | −497 |

No power factor or zT
Neither is given for holes and electrons, since their scattering wasn't calculated.
